# A search for the easiest hydrolysis for F1-1: Cs8Na8LiGaCuAgCl20

Its self-consistent runs, the preliminary ones and those for corrections included. Energies and band edges depend on the cutoff and k-points, and different programs and functionals share no zero
| Program | Functional | Cutoff (eV) | Cell | Å³/atom | k-points | Energy (eV) | Pressure (GPa) | Largest force (eV/Å) |
| --- | --- | --- | --- | --- | --- | --- | --- | --- |
| VASP | r2scan+rvv10 (spin) | 500 | Cs1Cl1 | 35.569 | 10 | −36.63192 |  | 0.0000 |
| VASP | r2scan+rvv10 | 600 | Cs1Cl1 | 34.076 | 8 | −36.64031 | 0.041 | 0.0000 |
| VASP | r2scan+rvv10 | 600 | Cs1Cl1 | 34.076 | 20 | −36.64027 | 0.075 | 0.0000 |
| VASP | r2scan+rvv10 (spin) | 500 | Na1Cl1 | 21.943 | 10 | −13.30872 |  | 0.0000 |
| VASP | r2scan+rvv10 | 600 | Na1Cl1 | 21.407 | 8 | −13.31157 | 0.001 | 0.0000 |
| VASP | r2scan+rvv10 | 600 | Na1Cl1 | 21.407 | 22 | −13.31332 | 0.087 | 0.0000 |
| VASP | r2scan+rvv10 (spin) | 500 | Cs4Ga4Cl16 | 33.200 | 5 | −284.42025 |  | 0.0176 |
| VASP | r2scan+rvv10 | 600 | Cs4Ga4Cl16 | 31.429 | 5 | −284.55885 | −0.006 | 0.0073 |
| VASP | r2scan+rvv10 | 600 | Cs4Ga4Cl16 | 31.429 | 12 | −284.55941 | 0.045 | 0.0069 |
| VASP | r2scan+rvv10 (spin) | 500 | Cs3Li2Cl5 | 29.468 | 11 | −137.96952 |  | 0.0255 |
| VASP | r2scan+rvv10 | 600 | Cs3Li2Cl5 | 28.452 | 7 | −138.00820 | 0.024 | 0.0120 |
| VASP | r2scan+rvv10 | 600 | Cs3Li2Cl5 | 28.452 | 31 | −138.00931 | 0.047 | 0.0098 |
| VASP | r2scan+rvv10 | 600 | O1H2 | 650.000 | 1 | −15.06425 | −0.002 | 0.0013 |
| VASP | r2scan+rvv10 | 600 | O1H2 | 650.000 | 1 | −15.06427 | −0.002 | 0.0012 |
| VASP | r2scan+rvv10 | 600 | Cl1H1 | 975.000 | 1 | −10.09777 | −0.000 | 0.0006 |
| VASP | r2scan+rvv10 | 600 | Cl1H1 | 975.000 | 1 | −10.09772 | −0.000 | 0.0006 |
| VASP | r2scan+rvv10 (spin) | 500 | Ga4H12O12 | 7.406 | 6 | −195.26526 |  | 0.1107 |
| VASP | r2scan+rvv10 | 600 | Ga4H12O12 | 7.312 | 6 | −195.34767 | 0.016 | 0.0227 |
| VASP | r2scan+rvv10 | 600 | Ga4H12O12 | 7.312 | 23 | −195.34682 | 0.017 | 0.0226 |
| VASP | r2scan+rvv10 (spin) | 500 | Cs4Li4Cl8 | 29.971 | 6 | −202.62804 |  | 0.0384 |
| VASP | r2scan+rvv10 | 600 | Cs4Li4Cl8 | 28.847 | 6 | −202.69002 | 0.037 | 0.0161 |
| VASP | r2scan+rvv10 | 600 | Cs4Li4Cl8 | 28.847 | 16 | −202.69033 | 0.059 | 0.0146 |
